# HSE06 under pressure for S102: CuBPbBr7

Its self-consistent runs, the preliminary ones and those for corrections included. Energies and band edges depend on the program, functional, cutoff and k-points. A gap that is reported also takes in k-points off these meshes. Any trial strains, which set the cells' shapes, are among them. This build of our DFT code has its own zero of energy, so its totals and levels can't be compared with an earlier build's, and its gaps can differ too
| Program | Functional | Cutoff (eV) | Cell | Å³/atom | k-points | Energy (eV) | Band edges on its mesh (eV) | Pressure (GPa) | Largest force (eV/Å) |
| --- | --- | --- | --- | --- | --- | --- | --- | --- | --- |
| Our DFT code | r2scan+rvv10 (spin) | 500 | Pb2Cu2B2Br14 | 27.839 | 37 | −41.31987 | −7.3974 −6.5982 | −0.067 | 0.0011 |
| Our DFT code | r2scan+rvv10 (spin) | 500 | Pb2Cu2B2Br14 | 28.119 | 37 | −41.31246 | −7.4059 −6.6023 | −0.233 | 0.0016 |
| Our DFT code | r2scan+rvv10 (spin) | 500 | Pb2Cu2B2Br14 | 28.119 | 37 | −41.31300 | −7.4132 −6.5911 | −0.190 | 0.0020 |
| Our DFT code | r2scan+rvv10 (spin) | 500 | Pb2Cu2B2Br14 | 28.119 | 37 | −41.31431 | −7.3957 −6.5876 | −0.182 | 0.0018 |
| Our DFT code | r2scan+rvv10 (spin) | 500 | Pb2Cu2B2Br14 | 27.839 | 37 | −41.31721 | −7.3988 −6.5957 | −0.060 | 0.0003 |
| Our DFT code | r2scan+rvv10 (spin) | 500 | Pb2Cu2B2Br14 | 27.839 | 37 | −41.31618 | −7.3910 −6.5879 | −0.033 | 0.0005 |
| Our DFT code | r2scan+rvv10 (spin) | 500 | Pb2Cu2B2Br14 | 27.839 | 37 | −41.31716 | −7.4001 −6.6020 | −0.085 | 0.0022 |
| Our DFT code | r2scan+rvv10 (spin) | 500 | Pb2Cu2B2Br14 | 27.288 | 37 | −41.31616 | −7.3891 −6.6228 | 0.197 | 0.0007 |
| Our DFT code | r2scan+rvv10 (spin) | 500 | Pb2Cu2B2Br14 | 28.401 | 37 | −41.30674 | −7.4061 −6.5764 | −0.289 | 0.0014 |
| Our DFT code | r2scan+rvv10 (spin) | 500 | Pb2Cu2B2Br14 | 27.288 | 37 | −41.31629 | −7.3887 −6.6237 | 0.194 | 0.0008 |
| Our DFT code | r2scan+rvv10 (spin) | 500 | Pb2Cu2B2Br14 | 28.401 | 37 | −41.30666 | −7.4063 −6.5757 | −0.287 | 0.0012 |
| Our DFT code | hse06 (spin) | 500 | Pb2Cu2B2Br14 | 27.839 | 7 | −74.36572 | −7.9786 −5.9709 |  |  |
| Our DFT code | r2scan+rvv10 (spin) | 500 | Pb2Cu2B2Br14 | 27.288 | 37 | −41.31629 | −7.3887 −6.6237 |  |  |
| Our DFT code | r2scan+rvv10 (spin) | 500 | Pb2Cu2B2Br14 | 27.839 | 37 | −41.31987 | −7.3974 −6.5982 |  |  |
| Our DFT code | r2scan+rvv10 (spin) | 500 | Pb2Cu2B2Br14 | 28.401 | 37 | −41.30666 | −7.4063 −6.5757 |  |  |
| Our DFT code | hse06 (spin) | 500 | Pb2Cu2B2Br14 | 27.288 | 7 | −74.25799 | −7.9669 −6.0040 |  |  |
| Our DFT code | hse06 (spin) | 500 | Pb2Cu2B2Br14 | 27.839 | 7 | −74.36872 | −7.9783 −5.9732 |  |  |
| Our DFT code | hse06 (spin) | 500 | Pb2Cu2B2Br14 | 28.401 | 7 | −74.46252 | −7.9898 −5.9462 |  |  |
